# A search for spin spirals for S3: CuBPbBr7

Its self-consistent runs, the preliminary ones and those for corrections included. Energies and band edges depend on the program, functional, cutoff and k-points. A gap that is reported also takes in k-points off these meshes
| Program | Functional | Cutoff (eV) | Cell | Å³/atom | k-points | Energy (eV) | Band edges on its mesh (eV) | Pressure (GPa) | Largest force (eV/Å) |
| --- | --- | --- | --- | --- | --- | --- | --- | --- | --- |
| Our DFT code | r2scan+rvv10 (spin) | 500 | Pb4Cu4B4Br28 | 28.649 | 19 | −153003.78357 | 3.2475 4.1758 | −0.054 | 0.0199 |
| Our DFT code | r2scan+rvv10 (spin) | 500 | Pb2Cu2B2Br14 | 28.649 | 37 | −76501.86945 | 3.2762 4.1588 | −0.055 | 0.0476 |
| Our DFT code | r2scan+rvv10 (spin) | 500 | Pb4Cu4B4Br28 | 28.649 | 19 | −153003.72695 | 3.3020 4.1137 | −0.049 | 0.0431 |
| Our DFT code | r2scan+rvv10 (spin) | 500 | Pb4Cu4B4Br28 | 28.649 | 23 | −153003.72613 | 3.3436 4.1391 | −0.048 | 0.0440 |
| Our DFT code | r2scan+rvv10 (spin) | 500 | Pb4Cu4B4Br28 | 28.649 | 20 | −153003.73393 | 3.2630 4.1109 | −0.052 | 0.0453 |
| Our DFT code | r2scan+rvv10 (spin) | 500 | Pb4Cu4B4Br28 | 28.649 | 23 | −153003.77998 | 3.2995 4.1804 | −0.052 | 0.0180 |
| Our DFT code | r2scan+rvv10 (spin) | 500 | Pb4Cu4B4Br28 | 28.649 | 20 | −153003.77714 | 3.2573 4.1401 | −0.051 | 0.0229 |
| Our DFT code | r2scan+rvv10 (spin) | 500 | Pb4Cu4B4Br28 | 28.649 | 20 | −153003.73884 | 3.2897 4.1511 | −0.055 | 0.0475 |
| Our DFT code | r2scan+rvv10 (spin) | 500 | Pb4Cu4B4Br28 | 28.649 | 19 | −153003.76829 | 3.3454 4.1026 | −0.046 | 0.0175 |
| Our DFT code | r2scan+rvv10 (spin) | 500 | Pb2Cu2B2Br14 | 28.649 | 37 | −76501.88414 | 3.3362 4.1040 | −0.046 | 0.0175 |
| Our DFT code | r2scan+rvv10 (spin) | 500 | Pb4Cu4B4Br28 | 28.649 | 23 | −153003.76828 | 3.3454 4.0960 | −0.046 | 0.0175 |
| Our DFT code | r2scan+rvv10 (spin) | 500 | Pb4Cu4B4Br28 | 28.649 | 20 | −153003.76830 | 3.3465 4.0960 | −0.046 | 0.0175 |
| Our DFT code | r2scan+rvv10 (spin) | 500 | Pb4Cu4B4Br28 | 28.649 | 20 | −153003.76829 | 3.3454 4.1026 | −0.046 | 0.0175 |
| Our DFT code | r2scan+rvv10 (spin) | 500 | Pb4Cu4B4Br28 | 28.649 | 26 | −153003.78348 | 3.2530 4.1735 | −0.054 | 0.0200 |
| Our DFT code | r2scan+rvv10 (spin) | 500 | Pb4Cu4B4Br28 | 28.649 | 26 | −153003.78356 | 3.2502 4.1694 | −0.054 | 0.0199 |
